# A search for the first reaction for F2-1: KEr3Te3Br18Cl4

Its self-consistent runs, the preliminary ones and those for corrections included. Energies and band edges depend on the cutoff and k-points, and different programs and functionals share no zero
| Program | Functional | Cutoff (eV) | Cell | Å³/atom | k-points | Energy (eV) | Pressure (GPa) | Largest force (eV/Å) |
| --- | --- | --- | --- | --- | --- | --- | --- | --- |
| VASP | r2scan+rvv10 (spin, 4f in the core) | 500 | Er2Br6 | 36.681 | 10 | −162.63798 |  | 0.2504 |
| VASP | r2scan+rvv10 (4f in the core) | 600 | Er2Br6 | 33.720 | 7 | −162.73035 | −0.065 | 0.0127 |
| VASP | r2scan+rvv10 (4f in the core) | 600 | Er2Br6 | 33.720 | 27 | −162.73119 | −0.051 | 0.0097 |
| VASP | r2scan+rvv10 (spin) | 500 | Te8Br32 | 38.588 | 3 | −635.62979 |  | 0.2356 |
| VASP | r2scan+rvv10 | 600 | Te8Br32 | 34.014 | 2 | −636.21921 | 0.035 | 0.0080 |
| VASP | r2scan+rvv10 | 600 | Te8Br32 | 34.014 | 8 | −636.24341 | 0.040 | 0.0111 |
| VASP | r2scan+rvv10 (spin) | 500 | K4Te2Br12 | 34.653 | 5 | −260.71910 |  | 0.0195 |
| VASP | r2scan+rvv10 | 600 | K4Te2Br12 | 33.232 | 4 | −260.75642 | 0.010 | 0.0034 |
| VASP | r2scan+rvv10 | 600 | K4Te2Br12 | 33.232 | 14 | −260.78204 | −0.003 | 0.0205 |
| VASP | r2scan+rvv10 (spin, 4f in the core) | 500 | K4Er8Cl28 | 27.837 | 3 | −567.49404 |  | 0.2102 |
| VASP | r2scan+rvv10 (4f in the core) | 600 | K4Er8Cl28 | 26.105 | 3 | −567.82445 | 0.020 | 0.0193 |
| VASP | r2scan+rvv10 (4f in the core) | 600 | K4Er8Cl28 | 26.105 | 11 | −567.82584 | 0.078 | 0.0174 |
| VASP | r2scan+rvv10 (spin) | 500 | Ca10F5 | 28.522 | 6 | −161.09037 |  | 0.1512 |
| VASP | r2scan+rvv10 (spin) | 600 | Ca10F5 | 28.142 | 13 | −161.16099 | 0.005 | 0.0222 |
| VASP | r2scan+rvv10 | 500 | Ca10F5 | 28.142 | 21 | −160.84765 |  | 0.0883 |
| VASP | r2scan+rvv10 (spin) | 500 | Ca10F5 | 28.142 | 21 | −161.13114 |  | 0.0377 |
| VASP | r2scan+rvv10 (spin) | 600 | Ca10F5 | 28.142 | 36 | −161.15310 | −0.013 | 0.0384 |
| VASP | r2scan+rvv10 (spin) | 500 | Ca2F6 | 11.819 | 18 | −65.28829 |  | 0.0969 |
| VASP | r2scan+rvv10 (spin) | 600 | Ca2F6 | 11.754 | 32 | −65.27925 | −0.020 | 0.0066 |
| VASP | r2scan+rvv10 | 500 | Ca2F6 | 11.754 | 48 | −65.31796 |  | 0.0132 |
| VASP | r2scan+rvv10 (spin) | 500 | Ca2F6 | 11.754 | 48 | −65.28390 |  | 0.0110 |
| VASP | r2scan+rvv10 (spin) | 500 | Ca2F6 | 11.754 | 48 | −65.28541 |  | 0.0081 |
| VASP | r2scan+rvv10 (spin) | 500 | Ca2F6 | 11.754 | 48 | −65.31796 |  | 0.0141 |
| VASP | r2scan+rvv10 (spin) | 500 | Ca4F12 | 11.754 | 42 | −130.63603 |  | 0.0121 |
| VASP | r2scan+rvv10 (spin) | 500 | Ca2F6 | 11.754 | 53 | −65.28646 |  | 0.0108 |
| VASP | r2scan+rvv10 (spin) | 500 | Ca4F12 | 11.754 | 28 | −130.64431 |  | 0.0169 |
| VASP | r2scan+rvv10 | 600 | Ca2F6 | 11.754 | 138 | −65.28955 | −0.586 | 0.0094 |
| VASP | r2scan+rvv10 (spin) | 500 | Ca1F2 | 13.533 | 10 | −30.16720 |  | 0.0000 |
| VASP | r2scan+rvv10 | 600 | Ca1F2 | 13.219 | 8 | −30.17697 | 0.034 | 0.0000 |
| VASP | r2scan+rvv10 | 600 | Ca1F2 | 13.219 | 29 | −30.17707 | 0.015 | 0.0000 |
| VASP | r2scan+rvv10 (spin) | 500 | Ca4F8 | 12.305 | 12 | −120.42224 |  | 0.0464 |
| VASP | r2scan+rvv10 | 600 | Ca4F8 | 12.062 | 10 | −120.42164 | −0.067 | 0.0078 |
| VASP | r2scan+rvv10 | 600 | Ca4F8 | 12.062 | 36 | −120.42181 | −0.007 | 0.0057 |
| VASP | r2scan+rvv10 (spin) | 500 | Ca2F4 | 15.940 | 12 | −59.77253 |  | 0.0643 |
| VASP | r2scan+rvv10 | 600 | Ca2F4 | 15.615 | 9 | −59.76114 | 0.026 | 0.0021 |
| VASP | r2scan+rvv10 | 600 | Ca2F4 | 15.615 | 33 | −59.76117 | 0.016 | 0.0021 |
| VASP | r2scan+rvv10 (spin) | 500 | Ca4Cl8 | 27.810 | 8 | −126.04360 |  | 0.0229 |
| VASP | r2scan+rvv10 | 600 | Ca4Cl8 | 27.161 | 6 | −126.08878 | 0.046 | 0.0058 |
| VASP | r2scan+rvv10 | 600 | Ca4Cl8 | 27.161 | 20 | −126.09356 | 0.090 | 0.0055 |
| VASP | r2scan+rvv10 (spin) | 500 | Ca2Br4 | 33.044 | 10 | −89.39726 |  | 0.0088 |
| VASP | r2scan+rvv10 | 600 | Ca2Br4 | 32.119 | 9 | −89.41488 | 0.013 | 0.0070 |
| VASP | r2scan+rvv10 | 600 | Ca2Br4 | 32.119 | 30 | −89.42229 | 0.006 | 0.0086 |
| VASP | r2scan+rvv10 (spin) | 500 | Te8Br32 | 38.497 | 3 | −635.52437 |  | 0.1751 |
| VASP | r2scan+rvv10 | 600 | Te8Br32 | 33.785 | 3 | −636.17163 | 0.033 | 0.0185 |
| VASP | r2scan+rvv10 | 600 | Te8Br32 | 33.849 | 3 | −636.17417 | −0.003 | 0.0066 |
| VASP | r2scan+rvv10 | 600 | Te8Br32 | 33.849 | 8 | −636.21230 | 0.003 | 0.0290 |
| VASP | r2scan+rvv10 (spin, 4f in the core) | 500 | Er2Cl4F2 | 19.955 | 12 | −122.27415 |  | 0.0918 |
| VASP | r2scan+rvv10 (4f in the core) | 600 | Er2Cl4F2 | 19.575 | 8 | −122.28537 | −0.009 | 0.0088 |
| VASP | r2scan+rvv10 (4f in the core) | 600 | Er2Cl4F2 | 19.575 | 46 | −122.28833 | 0.087 | 0.0092 |
| VASP | r2scan+rvv10 (spin) | 500 | Ca6Br10Cl2 | 32.821 | 6 | −254.86452 |  | 0.0153 |
| VASP | r2scan+rvv10 | 600 | Ca6Br10Cl2 | 32.092 | 6 | −254.92605 | 0.008 | 0.0019 |
| VASP | r2scan+rvv10 | 600 | Ca6Br10Cl2 | 32.092 | 12 | −254.92837 | 0.022 | 0.0015 |
| VASP | r2scan+rvv10 (spin, 4f in the core) | 500 | Br2Cl4Er2 | 35.905 | 10 | −136.10781 |  | 0.0466 |
| VASP | r2scan+rvv10 (4f in the core) | 600 | Br2Cl4Er2 | 30.616 | 8 | −136.28918 | −0.021 | 0.0071 |
| VASP | r2scan+rvv10 (4f in the core) | 600 | Br2Cl4Er2 | 30.541 | 8 | −136.28921 | 0.001 | 0.0014 |
| VASP | r2scan+rvv10 (4f in the core) | 600 | Br2Cl4Er2 | 30.541 | 33 | −136.29337 | 0.042 | 0.0030 |
